# Charges and bonding: Zn3BP3O12, polymorph S13

Calculated with VASP (r²SCAN+rVV10, r²SCAN and HSE06).

The nominal charges in Zn3BP3O12 are Zn +2, B +3, P +5 and O -2.

Charges and bonding of Zn3BP3O12 in polymorph S13
Structure: S13 (P1), 19 atoms
Method: Bader basins of the density in r²SCAN with rVV10, by critic2

Bader charges (e) and basin volumes (Å³), as each element's mean (± is the change with lighter settings and to HSE06, and at least 0.01)
Zn: +1.43 ± 0.01, nominal charge +2, volume 9.7, sites from +1.42 to +1.44
B: +2.45 ± 0.02, nominal charge +3, volume 1.2
P: +3.75 ± 0.02, nominal charge +5, volume 3.0
O: -1.50 ± 0.01, nominal charge -2, volume 14.1, sites from -1.58 to -1.45
Nominal charges are assumed with the formula, for every polymorph alike, and need not be this structure's oxidation states

Hirshfeld charges (e), as each element's mean
Zn +0.49, B +0.23, P +0.42, O -0.25

Least density on the line between neighbours (e/Å³), as a mean, with their mean distance and the ELF there
P–O: 1.50 at 1.54 Å, ELF 0.80
B–O: 1.07 at 1.47 Å, ELF 0.67
Zn–O: 0.45 at 2.09 Å, ELF 0.14
Only the outer shell of B counts in this ELF, which raises it beside that element even where a bond is ionic. A high value there doesn't show covalent bonding.

Range of the smooth density's electrostatic energy at the nuclei, among each element's sites (eV; not core levels: no exchange, correlation or one-centre terms)
Zn 0.65, B 0.00, P 0.48, O 1.84

Wall time and hardware
Rough PBE steps, only to start the orbitals (for the charges), in VASP at 600 eV, 19 atoms of S13 (P1), 42 k-points, 81 bands: 63 s on 16 CPU cores (Intel(R) Xeon(R) Processor)
r²SCAN+rVV10, self-consistent (for the charges), in VASP at 600 eV, 19 atoms of S13 (P1), 42 k-points, 81 bands: 113 s on 16 CPU cores (Intel(R) Xeon(R) Processor)
r²SCAN+rVV10, ELF of converged orbitals (for the charges), in VASP at 600 eV, 19 atoms of S13 (P1), 42 k-points, 84 bands: 5 s on 16 CPU cores (Intel(R) Xeon(R) Processor)
Rough PBE steps, only to start the orbitals (for the charges' error bars), in VASP at 500 eV, 19 atoms of S13 (P1), 8 k-points, 81 bands: 14 s on 16 CPU cores (Intel(R) Xeon(R) Processor)
r²SCAN, self-consistent (for the charges' error bars), in VASP at 500 eV, 19 atoms of S13 (P1), 8 k-points, 81 bands: 31 s on 16 CPU cores (Intel(R) Xeon(R) Processor)
HSE06, self-consistent from converged r²SCAN orbitals (for the charges' error bars), in VASP at 500 eV, 19 atoms of S13 (P1), 8 k-points, 70 bands: 203 s on 16 CPU cores (Intel(R) Xeon(R) Processor)
Bader basins in critic2, 19 atoms of S13 (P1), grid 80×108×128: 2.4 s with 16 CPU threads (Intel(R) Xeon(R) Processor)
Hirshfeld charges in critic2, 19 atoms of S13 (P1), grid 80×108×128: 5.6 s with 16 CPU threads (Intel(R) Xeon(R) Processor)
